# Powder patterns and thermal motion: BaEuZnBr6, polymorph S326

DFT here is VASP in r²SCAN+rVV10.

The nominal charges in BaEuZnBr6 are Ba +2, Eu +2, Zn +2 and Br -1.

Conventional cell of polymorph S326 in DFT, without thermal expansion
| Space group | a (Å) | b | c | α (°) | β | γ |
| --- | --- | --- | --- | --- | --- | --- |
| Pc | 6.844 | 8.095 | 11.777 | 90.0 | 124.1 | 90.0 |

Its highest X-ray peaks from 2θ = 3.1° to 70°, simulated for a wavelength of 1.5406 Å and lines 0.12° wide, each given by the reflection that adds the most at its top, and how far the learned potential's own cell would shift that
| h k l | d (Å) | 2θ (°) | Peak's height (highest = 100) | Shift in 2θ (°) |
| --- | --- | --- | --- | --- |
| 0 2 2 | 3.114 | 28.64 | 63 | 0.12 |
| 2 1 −1 | 3.018 | 29.57 | 78 | 0.01 |
| 1 1 2 | 2.784 | 32.13 | 47 | 0.10 |
| 0 2 3 | 2.534 | 35.39 | 100 | 0.15 |
| 1 3 −1 | 2.510 | 35.74 | 93 | 0.13 |
| 0 0 4 | 2.438 | 36.84 | 96 | 0.15 |

Mean square displacements in S326 at 300 K, in the learned potential (Å²)
| Zn | Br | Ba | Eu |
| --- | --- | --- | --- |
| 0.0451 | 0.0232 | 0.0229 | 0.0214 |

Limits and warnings
Texture, absorption, anomalous scattering and diffuse scattering are left out.
No thermal expansion could be calculated for S326, so its cell is the static one, and a warm sample's lines would shift.
The neutron pattern is the nuclei's alone, with no magnetic lines.
Neutrons are strongly absorbed by natural Eu, and that absorption is left out.
With the force constants interpolated between the supercell's own wave vectors, S326 has imaginary modes down to 0.17i THz, which are left out of any sum that meets them. At q = (1/9, 2/9, −1/6) in the conventional cell's reciprocal axes, interpolation gives 0.17i THz, and a supercell that holds that wave vector gives 0.34 THz. So that mode is an artefact of the interpolation.
In S326 71% of the rms force at 300 K isn't harmonic, so its values at that temperature and above are rough.
For Zn in S326 43% of the rms force isn't harmonic at 100 K, so that element's motion is rough from there.
No separate long-range electric term is added to the phonons, so the splitting of longitudinal from transverse optical modes is missing at Γ and rough near it.




Further known sources of error: the form of the fit or interpolation.